# Tests for magnetic moments: ZnFeNiI6

The nominal charges in ZnFeNiI6 are Zn +2, Fe +2, Ni +2 and I -1.

Our DFT code, spin-polarised r²SCAN+U with U in eV of Fe 3.45, Ni 3.99, polymorph F1 (state F1-38), seeded moments: free atoms (some lines and columns)
Crystal: 18 atoms, lattice volume = 598.162 Å³
Starting moments: Σ|m| = 13.32 μB on 12 of 18 sites
SCF iter   1: F=-117463.296493 eV  dr2=2.27e2  M=4.903 μB ∫|m|=5.189 μB
SCF iter   2: F=-117611.218569 eV  dr2=5.22e1  M=11.929 μB ∫|m|=12.002 μB
SCF iter  13: F=-117654.426714 eV  dr2=2.87e-1  M=12.000 μB ∫|m|=12.239 μB
SCF iter  24: F=-117654.626963 eV  dr2=6.21e-6  M=12.000 μB ∫|m|=12.236 μB
SCF converged after 24 iterations
Magnetization: 12.0000 μB (154.0000 up, 142.0000 down)
Absolute magnetization: 12.2345 μB (∫|ρ↑−ρ↓|, with the PAW one-centre terms)
E sigma→0 (E₀):  -117654.626963 eV

Our DFT code, spin-polarised r²SCAN+U with U in eV of Fe 3.45, Ni 3.99, polymorph F1 (state F1-38), seeded moments: nominal charges (some lines and columns)
Crystal: 18 atoms, lattice volume = 598.162 Å³
Starting moments: Σ|m| = 12.72 μB on 12 of 18 sites
SCF iter   1: dr2=1.50e2  M=7.516 μB ∫|m|=7.585 μB
SCF iter   2: dr2=9.50e0  M=12.000 μB ∫|m|=12.050 μB
SCF iter   8: dr2=3.11e-4  M=12.000 μB ∫|m|=12.209 μB
SCF iter  15: F=-117654.626774 eV  dr2=4.42e-7  M=12.000 μB ∫|m|=12.236 μB
SCF converged after 15 iterations
Magnetization: 12.0000 μB (154.0000 up, 142.0000 down)
Absolute magnetization: 12.2344 μB (∫|ρ↑−ρ↓|, with the PAW one-centre terms)
E sigma→0 (E₀):  -117654.626774 eV

Our DFT code, spin-polarised r²SCAN+U with U in eV of Fe 3.45, Ni 3.99, polymorph F1 (state F1-38), seeded moments: last state (some lines and columns)
Crystal: 18 atoms, lattice volume = 598.162 Å³
Starting moments: Σ|m| = 11.02 μB on 8 of 18 sites
SCF iter   1: dr2=1.68e2  M=6.727 μB ∫|m|=6.821 μB
SCF iter   2: dr2=9.90e0  M=12.000 μB ∫|m|=12.036 μB
SCF iter   9: dr2=3.85e-3  M=12.000 μB ∫|m|=12.238 μB
SCF iter  16: F=-117654.626748 eV  dr2=2.85e-6  M=12.000 μB ∫|m|=12.236 μB
SCF converged after 16 iterations
Magnetization: 12.0000 μB (154.0000 up, 142.0000 down)
Absolute magnetization: 12.2343 μB (∫|ρ↑−ρ↓|, with the PAW one-centre terms)
E sigma→0 (E₀):  -117654.626748 eV

Our DFT code, spin-polarised r²SCAN+U with U in eV of Fe 3.35, Ni 3.91, polymorph F2 (a further ordering), seeded moments: free atoms (some lines and columns)
Crystal: 36 atoms, lattice volume = 1198.023 Å³
Starting moments: Σ|m| = 26.61 μB on 24 of 36 sites
SCF iter   1: F=-234916.389233 eV  dr2=4.66e2  M=7.783 μB ∫|m|=8.690 μB
SCF iter   2: F=-235209.361297 eV  dr2=1.23e2  M=22.428 μB ∫|m|=22.543 μB
SCF iter  17: F=-235309.459782 eV  dr2=5.13e-1  M=24.000 μB ∫|m|=24.441 μB
SCF iter  32: F=-235309.807034 eV  dr2=1.81e-5  M=24.000 μB ∫|m|=24.485 μB
SCF converged after 32 iterations
Magnetization: 24.0000 μB (308.0000 up, 284.0000 down)
Absolute magnetization: 24.4813 μB (∫|ρ↑−ρ↓|, with the PAW one-centre terms)
E sigma→0 (E₀):  -235309.807034 eV

Our DFT code, spin-polarised r²SCAN+U with U in eV of Fe 3.35, Ni 3.91, polymorph F2 (a further ordering), seeded moments: nominal charges (some lines and columns)
Crystal: 36 atoms, lattice volume = 1198.023 Å³
Starting moments: Σ|m| = 25.41 μB on 24 of 36 sites
SCF iter   1: dr2=2.98e2  M=13.679 μB ∫|m|=14.003 μB
SCF iter   2: dr2=1.85e1  M=24.000 μB ∫|m|=24.109 μB
SCF iter  11: F=-235309.749875 eV  dr2=8.97e-3  M=24.000 μB ∫|m|=24.471 μB
SCF iter  21: F=-235309.817132 eV  dr2=3.16e-7  M=24.000 μB ∫|m|=24.489 μB
SCF converged after 21 iterations
Magnetization: 24.0000 μB (308.0000 up, 284.0000 down)
Absolute magnetization: 24.4860 μB (∫|ρ↑−ρ↓|, with the PAW one-centre terms)
E sigma→0 (E₀):  -235309.817132 eV

Our DFT code, spin-polarised r²SCAN+U with U in eV of Fe 3.35, Ni 3.91, polymorph F2 (a further ordering), seeded moments: last state (some lines and columns)
Crystal: 36 atoms, lattice volume = 1198.023 Å³
Starting moments: Σ|m| = 21.98 μB on 16 of 36 sites
SCF iter   1: dr2=3.55e2  M=11.339 μB ∫|m|=11.753 μB
SCF iter   2: dr2=2.11e1  M=24.000 μB ∫|m|=24.065 μB
SCF iter   9: dr2=6.55e-3  M=24.000 μB ∫|m|=24.491 μB
SCF iter  17: F=-235309.817162 eV  dr2=1.62e-6  M=24.000 μB ∫|m|=24.489 μB
SCF converged after 17 iterations
Magnetization: 24.0000 μB (308.0000 up, 284.0000 down)
Absolute magnetization: 24.4861 μB (∫|ρ↑−ρ↓|, with the PAW one-centre terms)
E sigma→0 (E₀):  -235309.817162 eV

Our DFT code, spin-polarised r²SCAN+U with U in eV of Fe 3.45, Ni 4.02, polymorph S185, seeded moments: free atoms (some lines and columns)
Crystal: 54 atoms, lattice volume = 1799.344 Å³
Starting moments: Σ|m| = 39.95 μB on 36 of 54 sites
SCF iter   1: F=-352062.781836 eV  dr2=1.02e3  M=12.742 μB ∫|m|=13.978 μB
SCF iter   2: F=-352772.658736 eV  dr2=2.20e2  M=35.494 μB ∫|m|=35.760 μB
SCF iter  37: F=-352963.306324 eV  dr2=3.13e-5  M=36.000 μB ∫|m|=36.719 μB
SCF iter  72: F=-352963.308938 eV  dr2=1.23e-5  M=36.000 μB ∫|m|=36.719 μB
SCF converged after 72 iterations
Magnetization: 36.0000 μB (462.0000 up, 426.0000 down)
Absolute magnetization: 36.7139 μB (∫|ρ↑−ρ↓|, with the PAW one-centre terms)
E sigma→0 (E₀):  -352963.308938 eV

Our DFT code, spin-polarised r²SCAN+U with U in eV of Fe 3.45, Ni 4.02, polymorph S185, seeded moments: nominal charges (some lines and columns)
Crystal: 54 atoms, lattice volume = 1799.344 Å³
Starting moments: Σ|m| = 38.15 μB on 36 of 54 sites
SCF iter   1: dr2=8.47e2  M=18.518 μB ∫|m|=18.990 μB
SCF iter   2: dr2=4.94e1  M=36.000 μB ∫|m|=36.184 μB
SCF iter  11: F=-352963.809778 eV  dr2=1.41e-2  M=36.000 μB ∫|m|=36.728 μB
SCF iter  21: F=-352963.980078 eV  dr2=2.44e-7  M=36.000 μB ∫|m|=36.740 μB
SCF converged after 21 iterations
Magnetization: 36.0000 μB (462.0000 up, 426.0000 down)
Absolute magnetization: 36.7357 μB (∫|ρ↑−ρ↓|, with the PAW one-centre terms)
E sigma→0 (E₀):  -352963.980078 eV

Our DFT code, spin-polarised r²SCAN+U with U in eV of Fe 3.45, Ni 4.02, polymorph S185, seeded moments: last state (some lines and columns)
Crystal: 54 atoms, lattice volume = 1799.344 Å³
Starting moments: Σ|m| = 33.03 μB on 24 of 54 sites
SCF iter   1: dr2=9.76e2  M=15.729 μB ∫|m|=16.260 μB
SCF iter   2: dr2=5.36e1  M=36.000 μB ∫|m|=36.120 μB
SCF iter  10: F=-352963.961965 eV  dr2=1.25e-2  M=36.000 μB ∫|m|=36.735 μB
SCF iter  19: F=-352963.980080 eV  dr2=1.65e-6  M=36.000 μB ∫|m|=36.740 μB
SCF converged after 19 iterations
Magnetization: 36.0000 μB (462.0000 up, 426.0000 down)
Absolute magnetization: 36.7357 μB (∫|ρ↑−ρ↓|, with the PAW one-centre terms)
E sigma→0 (E₀):  -352963.980080 eV

Our DFT code, spin-polarised r²SCAN+U with U in eV of Fe 3.31, Ni 3.91, polymorph S188, seeded moments: free atoms (some lines and columns)
Crystal: 18 atoms, lattice volume = 582.407 Å³
Starting moments: Σ|m| = 13.32 μB on 12 of 18 sites
SCF iter   1: F=-117307.026451 eV  dr2=3.89e2  M=4.954 μB ∫|m|=5.188 μB
SCF iter   2: F=-117562.764020 eV  dr2=1.03e2  M=11.841 μB ∫|m|=11.985 μB
SCF iter  20: F=-117654.600166 eV  dr2=1.02e-4  M=12.000 μB ∫|m|=12.258 μB
SCF iter  38: F=-117654.612227 eV  dr2=2.86e-6  M=12.000 μB ∫|m|=12.256 μB
SCF converged after 38 iterations
Magnetization: 12.0000 μB (154.0000 up, 142.0000 down)
Absolute magnetization: 12.2549 μB (∫|ρ↑−ρ↓|, with the PAW one-centre terms)
E sigma→0 (E₀):  -117654.612227 eV

Our DFT code, spin-polarised r²SCAN+U with U in eV of Fe 3.31, Ni 3.91, polymorph S188, seeded moments: nominal charges (some lines and columns)
Crystal: 18 atoms, lattice volume = 582.407 Å³
Starting moments: Σ|m| = 12.72 μB on 12 of 18 sites
SCF iter   1: dr2=3.57e2  M=5.000 μB ∫|m|=5.292 μB
SCF iter   2: dr2=2.27e1  M=12.000 μB ∫|m|=12.060 μB
SCF iter  26: F=-117654.608125 eV  dr2=9.64e-6  M=12.000 μB ∫|m|=12.257 μB
SCF iter  50: F=-117654.611111 eV  dr2=3.64e-6  M=12.000 μB ∫|m|=12.257 μB
SCF converged after 50 iterations
Magnetization: 12.0000 μB (154.0000 up, 142.0000 down)
Absolute magnetization: 12.2560 μB (∫|ρ↑−ρ↓|, with the PAW one-centre terms)
E sigma→0 (E₀):  -117654.611111 eV

Our DFT code, spin-polarised r²SCAN+U with U in eV of Fe 3.31, Ni 3.91, polymorph S188, seeded moments: last state (some lines and columns)
Crystal: 18 atoms, lattice volume = 582.407 Å³
Starting moments: Σ|m| = 11.08 μB on 8 of 18 sites
SCF iter   1: dr2=3.86e2  M=4.840 μB ∫|m|=5.031 μB
SCF iter   2: dr2=2.36e1  M=12.000 μB ∫|m|=12.046 μB
SCF iter   8: dr2=9.56e-3  M=12.000 μB ∫|m|=12.247 μB
SCF iter  14: F=-117654.612019 eV  dr2=7.99e-6  M=12.000 μB ∫|m|=12.257 μB
SCF converged after 14 iterations
Magnetization: 12.0000 μB (154.0000 up, 142.0000 down)
Absolute magnetization: 12.2551 μB (∫|ρ↑−ρ↓|, with the PAW one-centre terms)
E sigma→0 (E₀):  -117654.612019 eV

Our DFT code, spin-polarised r²SCAN+U with U in eV of Fe 3.33, Ni 3.92, polymorph S190, seeded moments: free atoms (some lines and columns)
Crystal: 36 atoms, lattice volume = 1214.950 Å³
Starting moments: Σ|m| = 26.66 μB on 24 of 36 sites
SCF iter   1: F=-234591.244362 eV  dr2=8.02e2  M=9.836 μB ∫|m|=10.304 μB
SCF iter   2: F=-235089.817074 eV  dr2=2.44e2  M=22.751 μB ∫|m|=23.100 μB
SCF iter  31: F=-235309.490008 eV  dr2=2.88e-4  M=24.000 μB ∫|m|=24.511 μB
SCF iter  61: F=-235309.507191 eV  dr2=5.88e-6  M=24.000 μB ∫|m|=24.509 μB
SCF converged after 61 iterations
Magnetization: 24.0000 μB (308.0000 up, 284.0000 down)
Absolute magnetization: 24.5062 μB (∫|ρ↑−ρ↓|, with the PAW one-centre terms)
E sigma→0 (E₀):  -235309.507191 eV

Our DFT code, spin-polarised r²SCAN+U with U in eV of Fe 3.33, Ni 3.92, polymorph S190, seeded moments: nominal charges (some lines and columns)
Crystal: 36 atoms, lattice volume = 1214.950 Å³
Starting moments: Σ|m| = 25.46 μB on 24 of 36 sites
SCF iter   1: dr2=7.39e2  M=9.998 μB ∫|m|=10.729 μB
SCF iter   2: dr2=5.08e1  M=24.004 μB ∫|m|=24.192 μB
SCF iter  11: F=-235309.440531 eV  dr2=1.02e-2  M=24.000 μB ∫|m|=24.502 μB
SCF iter  20: F=-235309.510648 eV  dr2=5.36e-7  M=24.000 μB ∫|m|=24.510 μB
SCF converged after 20 iterations
Magnetization: 24.0000 μB (308.0000 up, 284.0000 down)
Absolute magnetization: 24.5071 μB (∫|ρ↑−ρ↓|, with the PAW one-centre terms)
E sigma→0 (E₀):  -235309.510648 eV

Our DFT code, spin-polarised r²SCAN+U with U in eV of Fe 3.33, Ni 3.92, polymorph S190, seeded moments: last state (some lines and columns)
Crystal: 36 atoms, lattice volume = 1214.950 Å³
Starting moments: Σ|m| = 22.09 μB on 16 of 36 sites
SCF iter   1: dr2=8.03e2  M=9.349 μB ∫|m|=9.775 μB
SCF iter   2: dr2=6.42e1  M=24.000 μB ∫|m|=24.100 μB
SCF iter  12: F=-235309.273993 eV  dr2=3.56e-1  M=24.000 μB ∫|m|=24.531 μB
SCF iter  23: F=-235309.510635 eV  dr2=1.35e-5  M=24.000 μB ∫|m|=24.510 μB
SCF converged after 23 iterations
Magnetization: 24.0000 μB (308.0000 up, 284.0000 down)
Absolute magnetization: 24.5071 μB (∫|ρ↑−ρ↓|, with the PAW one-centre terms)
E sigma→0 (E₀):  -235309.510635 eV

Our DFT code, spin-polarised r²SCAN+U with U in eV of Fe 3.33, Ni 3.9, polymorph S191, seeded moments: free atoms (some lines and columns)
Crystal: 36 atoms, lattice volume = 1165.969 Å³
Starting moments: Σ|m| = 26.61 μB on 24 of 36 sites
SCF iter   1: F=-234778.046122 eV  dr2=6.09e2  M=8.166 μB ∫|m|=8.909 μB
SCF iter   2: F=-235188.355205 eV  dr2=1.43e2  M=23.129 μB ∫|m|=23.263 μB
SCF iter  27: F=-235309.200408 eV  dr2=2.53e-3  M=24.000 μB ∫|m|=24.495 μB
SCF iter  53: F=-235309.226722 eV  dr2=1.02e-5  M=24.000 μB ∫|m|=24.493 μB
SCF converged after 53 iterations
Magnetization: 24.0000 μB (308.0000 up, 284.0000 down)
Absolute magnetization: 24.4897 μB (∫|ρ↑−ρ↓|, with the PAW one-centre terms)
E sigma→0 (E₀):  -235309.226722 eV

Our DFT code, spin-polarised r²SCAN+U with U in eV of Fe 3.33, Ni 3.9, polymorph S191, seeded moments: nominal charges (some lines and columns)
Crystal: 36 atoms, lattice volume = 1165.969 Å³
Starting moments: Σ|m| = 25.41 μB on 24 of 36 sites
SCF iter   1: dr2=5.01e2  M=11.942 μB ∫|m|=12.240 μB
SCF iter   2: dr2=2.73e1  M=24.000 μB ∫|m|=24.102 μB
SCF iter   8: dr2=2.37e-2  M=24.000 μB ∫|m|=24.442 μB
SCF iter  15: F=-235309.211513 eV  dr2=3.79e-6  M=24.000 μB ∫|m|=24.499 μB
SCF converged after 15 iterations
Magnetization: 24.0000 μB (308.0000 up, 284.0000 down)
Absolute magnetization: 24.4960 μB (∫|ρ↑−ρ↓|, with the PAW one-centre terms)
E sigma→0 (E₀):  -235309.211513 eV

Our DFT code, spin-polarised r²SCAN+U with U in eV of Fe 3.33, Ni 3.9, polymorph S191, seeded moments: last state (some lines and columns)
Crystal: 36 atoms, lattice volume = 1165.969 Å³
Starting moments: Σ|m| = 22.14 μB on 16 of 36 sites
SCF iter   1: dr2=5.58e2  M=10.299 μB ∫|m|=10.664 μB
SCF iter   2: dr2=3.11e1  M=24.000 μB ∫|m|=24.074 μB
SCF iter   8: dr2=2.29e-2  M=24.000 μB ∫|m|=24.496 μB
SCF iter  14: F=-235309.212066 eV  dr2=2.52e-5  M=24.000 μB ∫|m|=24.495 μB
SCF converged after 14 iterations
Magnetization: 24.0000 μB (308.0000 up, 284.0000 down)
Absolute magnetization: 24.4919 μB (∫|ρ↑−ρ↓|, with the PAW one-centre terms)
E sigma→0 (E₀):  -235309.212066 eV

Our DFT code, spin-polarised r²SCAN+U with U in eV of Fe 3.42, Ni 4.01, polymorph S194, seeded moments: free atoms (some lines and columns)
Crystal: 18 atoms, lattice volume = 585.037 Å³
Starting moments: Σ|m| = 13.32 μB on 12 of 18 sites
SCF iter   1: F=-117309.472129 eV  dr2=3.86e2  M=4.992 μB ∫|m|=5.229 μB
SCF iter   2: F=-117555.485176 eV  dr2=1.10e2  M=11.620 μB ∫|m|=11.886 μB
SCF iter  13: F=-117654.506355 eV  dr2=6.32e-2  M=12.000 μB ∫|m|=12.269 μB
SCF iter  24: F=-117654.595846 eV  dr2=2.98e-7  M=12.000 μB ∫|m|=12.251 μB
SCF converged after 24 iterations
Magnetization: 12.0000 μB (154.0000 up, 142.0000 down)
Absolute magnetization: 12.2494 μB (∫|ρ↑−ρ↓|, with the PAW one-centre terms)
E sigma→0 (E₀):  -117654.595846 eV

Our DFT code, spin-polarised r²SCAN+U with U in eV of Fe 3.42, Ni 4.01, polymorph S194, seeded moments: nominal charges (some lines and columns)
Crystal: 18 atoms, lattice volume = 585.037 Å³
Starting moments: Σ|m| = 12.72 μB on 12 of 18 sites
SCF iter   1: dr2=3.54e2  M=5.000 μB ∫|m|=5.279 μB
SCF iter   2: dr2=2.28e1  M=12.000 μB ∫|m|=12.055 μB
SCF iter  11: F=-117654.565024 eV  dr2=4.62e-3  M=12.000 μB ∫|m|=12.246 μB
SCF iter  21: F=-117654.595845 eV  dr2=1.23e-7  M=12.000 μB ∫|m|=12.251 μB
SCF converged after 21 iterations
Magnetization: 12.0000 μB (154.0000 up, 142.0000 down)
Absolute magnetization: 12.2497 μB (∫|ρ↑−ρ↓|, with the PAW one-centre terms)
E sigma→0 (E₀):  -117654.595845 eV

Our DFT code, spin-polarised r²SCAN+U with U in eV of Fe 3.42, Ni 4.01, polymorph S194, seeded moments: last state (some lines and columns)
Crystal: 18 atoms, lattice volume = 585.037 Å³
Starting moments: Σ|m| = 11.07 μB on 8 of 18 sites
SCF iter   1: dr2=3.80e2  M=4.875 μB ∫|m|=5.059 μB
SCF iter   2: dr2=2.30e1  M=12.000 μB ∫|m|=12.046 μB
SCF iter   8: dr2=1.17e-2  M=12.000 μB ∫|m|=12.244 μB
SCF iter  14: F=-117654.595847 eV  dr2=6.90e-6  M=12.000 μB ∫|m|=12.251 μB
SCF converged after 14 iterations
Magnetization: 12.0000 μB (154.0000 up, 142.0000 down)
Absolute magnetization: 12.2495 μB (∫|ρ↑−ρ↓|, with the PAW one-centre terms)
E sigma→0 (E₀):  -117654.595847 eV

Our DFT code, spin-polarised r²SCAN+U with U in eV of Fe 3.42, Ni 4.01, polymorph S195, seeded moments: free atoms (some lines and columns)
Crystal: 18 atoms, lattice volume = 583.619 Å³
Starting moments: Σ|m| = 13.36 μB on 12 of 18 sites
SCF iter   1: F=-117309.464818 eV  dr2=3.87e2  M=4.990 μB ∫|m|=5.220 μB
SCF iter   2: F=-117560.922448 eV  dr2=1.05e2  M=11.784 μB ∫|m|=11.933 μB
SCF iter  19: F=-117654.542802 eV  dr2=1.40e-4  M=12.000 μB ∫|m|=12.255 μB
SCF iter  37: F=-117654.558390 eV  dr2=2.05e-6  M=12.000 μB ∫|m|=12.253 μB
SCF converged after 37 iterations
Magnetization: 12.0000 μB (154.0000 up, 142.0000 down)
Absolute magnetization: 12.2518 μB (∫|ρ↑−ρ↓|, with the PAW one-centre terms)
E sigma→0 (E₀):  -117654.558390 eV

Our DFT code, spin-polarised r²SCAN+U with U in eV of Fe 3.42, Ni 4.01, polymorph S195, seeded moments: nominal charges (some lines and columns)
Crystal: 18 atoms, lattice volume = 583.619 Å³
Starting moments: Σ|m| = 12.76 μB on 12 of 18 sites
SCF iter   1: dr2=3.54e2  M=5.000 μB ∫|m|=5.291 μB
SCF iter   2: dr2=2.23e1  M=12.000 μB ∫|m|=12.058 μB
SCF iter  32: F=-117654.555246 eV  dr2=2.48e-5  M=12.000 μB ∫|m|=12.253 μB
SCF iter  62: F=-117654.558450 eV  dr2=3.13e-6  M=12.000 μB ∫|m|=12.253 μB
SCF converged after 62 iterations
Magnetization: 12.0000 μB (154.0000 up, 142.0000 down)
Absolute magnetization: 12.2518 μB (∫|ρ↑−ρ↓|, with the PAW one-centre terms)
E sigma→0 (E₀):  -117654.558450 eV

Our DFT code, spin-polarised r²SCAN+U with U in eV of Fe 3.42, Ni 4.01, polymorph S195, seeded moments: last state (some lines and columns)
Crystal: 18 atoms, lattice volume = 583.619 Å³
Starting moments: Σ|m| = 11.08 μB on 8 of 18 sites
SCF iter   1: dr2=3.81e2  M=4.910 μB ∫|m|=5.092 μB
SCF iter   2: dr2=2.30e1  M=12.000 μB ∫|m|=12.046 μB
SCF iter   8: dr2=1.13e-2  M=12.000 μB ∫|m|=12.246 μB
SCF iter  14: F=-117654.558472 eV  dr2=6.67e-6  M=12.000 μB ∫|m|=12.253 μB
SCF converged after 14 iterations
Magnetization: 12.0000 μB (154.0000 up, 142.0000 down)
Absolute magnetization: 12.2516 μB (∫|ρ↑−ρ↓|, with the PAW one-centre terms)
E sigma→0 (E₀):  -117654.558472 eV

Our DFT code, spin-polarised r²SCAN+U with U in eV of Fe 3.31, Ni 3.91, polymorph S196, seeded moments: free atoms (some lines and columns)
Crystal: 18 atoms, lattice volume = 582.162 Å³
Starting moments: Σ|m| = 13.32 μB on 12 of 18 sites
SCF iter   1: F=-117306.752178 eV  dr2=3.90e2  M=4.944 μB ∫|m|=5.176 μB
SCF iter   2: F=-117564.228026 eV  dr2=1.01e2  M=11.884 μB ∫|m|=12.025 μB
SCF iter  21: F=-117654.591940 eV  dr2=1.06e-4  M=12.000 μB ∫|m|=12.257 μB
SCF iter  41: F=-117654.604655 eV  dr2=2.30e-6  M=12.000 μB ∫|m|=12.256 μB
SCF converged after 41 iterations
Magnetization: 12.0000 μB (154.0000 up, 142.0000 down)
Absolute magnetization: 12.2544 μB (∫|ρ↑−ρ↓|, with the PAW one-centre terms)
E sigma→0 (E₀):  -117654.604655 eV

Our DFT code, spin-polarised r²SCAN+U with U in eV of Fe 3.31, Ni 3.91, polymorph S196, seeded moments: nominal charges (some lines and columns)
Crystal: 18 atoms, lattice volume = 582.162 Å³
Starting moments: Σ|m| = 12.72 μB on 12 of 18 sites
SCF iter   1: dr2=3.58e2  M=5.000 μB ∫|m|=5.288 μB
SCF iter   2: dr2=2.23e1  M=12.000 μB ∫|m|=12.056 μB
SCF iter  12: F=-117654.599651 eV  dr2=2.07e-4  M=12.000 μB ∫|m|=12.255 μB
SCF iter  22: F=-117654.618435 eV  dr2=8.78e-8  M=12.000 μB ∫|m|=12.251 μB
SCF converged after 22 iterations
Magnetization: 12.0000 μB (154.0000 up, 142.0000 down)
Absolute magnetization: 12.2492 μB (∫|ρ↑−ρ↓|, with the PAW one-centre terms)
E sigma→0 (E₀):  -117654.618435 eV

Our DFT code, spin-polarised r²SCAN+U with U in eV of Fe 3.31, Ni 3.91, polymorph S196, seeded moments: last state (some lines and columns)
Crystal: 18 atoms, lattice volume = 582.162 Å³
Starting moments: Σ|m| = 11.08 μB on 8 of 18 sites
SCF iter   1: dr2=3.87e2  M=4.785 μB ∫|m|=4.986 μB
SCF iter   2: dr2=2.31e1  M=12.000 μB ∫|m|=12.044 μB
SCF iter   8: dr2=9.29e-3  M=12.000 μB ∫|m|=12.245 μB
SCF iter  14: F=-117654.604389 eV  dr2=8.91e-6  M=12.000 μB ∫|m|=12.256 μB
SCF converged after 14 iterations
Magnetization: 12.0000 μB (154.0000 up, 142.0000 down)
Absolute magnetization: 12.2543 μB (∫|ρ↑−ρ↓|, with the PAW one-centre terms)
E sigma→0 (E₀):  -117654.604389 eV
